# Powder patterns and thermal motion: NaB4SbF16, polymorph S182

DFT here is VASP in r²SCAN+rVV10.

The nominal charges in NaB4SbF16 are Na +1, B +3, Sb +3 and F -1.

Conventional cell of polymorph S182 at 300 K, from DFT's static cell and the learned potential's expansion by zero-point and thermal motion together
| Space group | a (Å) | b | c | α (°) | β | γ |
| --- | --- | --- | --- | --- | --- | --- |
| P1 | 7.221 | 7.743 | 10.763 | 91.6 | 91.1 | 90.1 |

Its highest X-ray peaks from 2θ = 3.1° to 70°, simulated for a wavelength of 1.5406 Å and lines 0.12° wide, each given by the reflection that adds the most at its top
| h k l | d (Å) | 2θ (°) | Peak's height (highest = 100) |
| --- | --- | --- | --- |
| 0 1 0 | 7.740 | 11.42 | 100 |
| −1 1 1 | 4.734 | 18.73 | 30 |
| 0 1 −2 | 4.475 | 19.82 | 24 |
| 0 1 2 | 4.360 | 20.35 | 25 |
| 2 −1 0 | 3.274 | 27.21 | 62 |
| 1 0 −3 | 3.236 | 27.54 | 25 |

Mean square displacements in S182 at 300 K, in the learned potential (Å²)
| B | F | Na | Sb |
| --- | --- | --- | --- |
| 0.0455 | 0.0636 | 0.0405 | 0.0237 |

Limits and warnings
Texture, absorption, anomalous scattering and diffuse scattering are left out.
The peaks' angles have no error bar, since the learned potential's relaxed structure is too far from DFT's for their lines to be compared.
Neutrons are strongly absorbed by natural B, and that absorption is left out.
For these phonons DFT's structure of S182 was relaxed afresh in the learned potential, which changed it by 3.6% in volume and up to 0.84 Å in an atom's place. Only the thermal motion and expansion come from the result, which can differ from the search's structure too.
With the force constants interpolated between the supercell's own wave vectors, S182 has imaginary modes down to 0.37i THz, which are left out of any sum that meets them. At q = (−4/9, −1/9, 2/9) in the conventional cell's reciprocal axes, interpolation gives 0.37i THz, and a supercell that holds that wave vector gives 0.49 THz. So that mode is an artefact of the interpolation. False softness tends to overstate the atoms' thermal motion, and makes other values that hang on the lowest modes less sure.
In S182 65% of the rms force at 300 K isn't harmonic, so its values at that temperature and above are rough.
No separate long-range electric term is added to the phonons, so the splitting of longitudinal from transverse optical modes is missing at Γ and rough near it.
